# Optical properties: Al5N3P2O12, polymorph S4

The nominal charges in Al5N3P2O12 are Al +3, N +5, P -3 and O -2.

Optical properties of Al5N3P2O12 in polymorph S4
Structure: S4 (P1), 44 atoms
Method: independent electrons in r²SCAN+rVV10, shifted by 1.30 eV to HSE06's gap
Left out: excitons, local fields (not in the ±; a field response has them), transitions that need a phonon, spin–orbit coupling in the spectrum, bands over 25 eV up


VASP, static dielectric tensor before the shift
     E(ev)        X           Y           Z          XY          YZ          ZX
    0.000000    2.460692    2.573440    2.476522   -0.016036    0.043722   -0.003722

VASP, HSE06's levels at the band edges (eV)
 k-point     4 :       0.5000    0.5000    0.0000
  band No.  band energies     occupation
    111       0.7835      2.00000
    112       2.3355      2.00000
    113       7.7996      0.00000
    114       8.0417      0.00000
 k-point     1 :       0.0000    0.0000    0.0000
  band No.  band energies     occupation
    111       0.8000      2.00000
    112       2.2770      2.00000
    113       7.7659      0.00000
    114       8.0194      0.00000

Direct transitions in r²SCAN+rVV10, with oscillator strengths f along x, y, z
lowest: 4.137 eV at (0.5, 0, 0), (O p 57%, P p 16% and P s 14%) → (N p 88%), f = 0.0034, 0.0075, 0.0010
lowest with f ≥ 0.05: 4.514 eV at (0.5, 0, 0), (O p 57%, P p 16% and P s 14%) → (N p 86%), f = 0.0485, 0.0082, 0.0685

First and highest prominent peaks of the mean ε₂ below 15 eV
5.82 eV: 0.34, O p → N p 49% and P p → N p 14%
11.68 eV: 3.20, O p → O p 20% and N p → N p 18%
13.86 eV: 2.94, O p → O p 25% and O p → N p 10%

Colour of daylight after 10 µm (CIELAB)
after the shift: L* 100, a* 0, b* 0
with no shift: L* 100, a* 0, b* 0

Values (± is the change between k-meshes, and at least the last digit)
Gap in r²SCAN+rVV10 (eV): 4.13
Gap in HSE06 (eV): 5.43 ± 0.02
Least direct gap after the shift (eV): 5.43 ± 0.02
Mean electronic permittivity after the shift: 2.36 ± 0.01
Most that the missing bands could add to it, by the sum rule: 0.37
Mean permittivity with no shift: 2.50
Mean index at 589 nm: 1.548 ± 0.001
Birefringence at 589 nm without local fields: 0.040 ± 0.001
Abbe number: 62 ± 1
Energy at which absorption first reaches 1 per µm (eV): 5.43 ± 0.02
Absorption 0.5 eV above the least direct gap (1/µm): 0.0 ± 0.1
Exciton's radius in the hydrogen model (Å): 0.1 (under the model's least radius, 8; binding: no value)



Wall time and hardware
Rough PBE steps, only to start the orbitals (for the spectrum), in VASP at 600 eV, 44 atoms of S4 (P1), 8 k-points, 152 bands: 92 s on 16 CPU cores (AMD EPYC)
r²SCAN+rVV10, self-consistent (for the spectrum), in VASP at 600 eV, 44 atoms of S4 (P1), 8 k-points, 152 bands: 187 s on 16 CPU cores (AMD EPYC)
r²SCAN+rVV10, dielectric function at the held density (for the spectrum), in VASP at 600 eV, 44 atoms of S4 (P1), 10 k-points, 288 bands: 250 s on 16 CPU cores (AMD EPYC)
r²SCAN+rVV10, dielectric function at the held density (for the spectrum), in VASP at 600 eV, 44 atoms of S4 (P1), 26 k-points, 288 bands: 627 s on 16 CPU cores (AMD EPYC)
r²SCAN+rVV10, dipoles at single k-points at the held density (for the spectrum), in VASP at 600 eV, 44 atoms of S4 (P1), 4 k-points, 160 bands: 115 s on 16 CPU cores (AMD EPYC)
Rough PBE steps, only to start the orbitals (for HSE06's gap), in VASP at 500 eV, 44 atoms of S4 (P1), 8 k-points, 152 bands: 80 s on 16 CPU cores (AMD EPYC)
r²SCAN, self-consistent (for HSE06's gap), in VASP at 500 eV, 44 atoms of S4 (P1), 8 k-points, 152 bands: 132 s on 16 CPU cores (AMD EPYC)
r²SCAN, continued with the band edges' points (for HSE06's gap), in VASP at 500 eV, 44 atoms of S4 (P1), 10 k-points, 152 bands: 150 s on 16 CPU cores (AMD EPYC)
HSE06, self-consistent from converged r²SCAN orbitals (for HSE06's gap), in VASP at 500 eV, 44 atoms of S4 (P1), 10 k-points, 128 bands: 1535 s on 16 CPU cores (AMD EPYC)
Rough PBE steps, only to start the orbitals (for the error bar of HSE06's gap), in VASP at 500 eV, 44 atoms of S4 (P1), 2 k-points, 152 bands: 28 s on 16 CPU cores (Intel(R) Xeon(R) Processor)
r²SCAN, self-consistent (for the error bar of HSE06's gap), in VASP at 500 eV, 44 atoms of S4 (P1), 2 k-points, 152 bands: 54 s on 16 CPU cores (Intel(R) Xeon(R) Processor)
r²SCAN, continued with the band edges' points (for the error bar of HSE06's gap), in VASP at 500 eV, 44 atoms of S4 (P1), 4 k-points, 152 bands: 109 s on 16 CPU cores (Intel(R) Xeon(R) Processor)
HSE06, self-consistent from converged r²SCAN orbitals (for the error bar of HSE06's gap), in VASP at 500 eV, 44 atoms of S4 (P1), 4 k-points, 124 bands: 195 s on 16 CPU cores (Intel(R) Xeon(R) Processor)

Further known sources of error: the limited number of empty bands.
